# Thermoelectric transport: TiSi3PbSe9, polymorph S59

The nominal charges in TiSi3PbSe9 are Ti +4, Si +4, Pb +2 and Se -2.

Seebeck coefficient from the bands alone at 300 K, by net doping, for S59 with a gap of 2.16 eV, in μV/K (VASP, r²SCAN without spin–orbit coupling; BoltzTraP2; ± is the largest change with a tenth of the k-points left out)
| State | Carriers | 10¹⁸ per cm³ | 10¹⁹ | 10²⁰ | 10¹⁹, with the rate following the density of states |
| --- | --- | --- | --- | --- | --- |
| S59 | holes | +585 | +386 ± 2 | +185 | +383 |
| S59 | electrons (too heavy for band transport) | −672 | −473 ± 2 | −274 | −496 |

No power factor or zT
Neither is given for holes and electrons, since their scattering wasn't calculated.
